# Local structure and the atoms' vibrations: SrCoCu3O4, polymorph S185

The nominal charges in SrCoCu3O4 are Sr +2, Co +3, Cu +1 and O -2.

Local structure and the atoms' vibrations of polymorph S185: near contacts, from the learned potential's harmonic phonons
| Pair | Contacts in the primitive cell | Mean length (Å) | Static variance (Å²) | Thermal σ² at 20 K (Å²) | At 300 K | Range of lengths (Å) | Range of σ² at 300 K |
| --- | --- | --- | --- | --- | --- | --- | --- |
| Co–O | 8 | 1.873 | 0.0019 | 0.0026 | 0.0033 | 1.807 to 1.946 | 0.0028 to 0.0039 |
| Cu–O | 12 | 1.836 | 0.0007 | 0.0024 | 0.0029 | 1.793 to 1.875 | 0.0025 to 0.0034 |
| Sr–O | 11 | 2.529 | 0.0047 | 0.0046 | 0.0103 | 2.431 to 2.649 | 0.0064 to 0.0172 |

The atoms' vibrations in S185, where β is the reduced partition function ratio for a nominal isotope one unit heavier than the element's mean mass
| Element | Kinetic energy at 300 K (meV) | Mean force constant (N/m) | 1000 ln β per mass unit at 300 K | At 600 K |
| --- | --- | --- | --- | --- |
| O | 53.79 | 213 | 34.16 | 9.26 |
| Co | 44.11 | 269 | 3.44 | 0.91 |
| Cu | 42.04 | 179 | 1.96 | 0.52 |
| Sr | 40.29 | 107 | 0.66 | 0.17 |

Limits and warnings
The motion is harmonic, so the peaks are symmetric. These values have no error bar of their own.
The potential has no spins, so magnetic order, its heat capacity and its coupling to the lattice are left out.
For Co in S185 42% of the rms force isn't harmonic at 600 K, so that element's motion is rough from there.
No separate long-range electric term is added to the phonons, so the splitting of longitudinal from transverse optical modes is missing at Γ and rough near it.

Wall time and hardware
The phonons, the pair distributions and the neutron spectra together, in the learned potential, for S185 (18 atoms in the cell): 26 s on one H100 and 20 CPU cores, both shared with up to five other calculations.
